# Thermal conductivity of the lattice: MnV3Pd2F21, polymorph S165

The nominal charges in MnV3Pd2F21 are Mn +2, V +5, Pd +2 and F -1.

Thermal conductivity of the lattice of polymorph S165, from three-phonon and isotope scattering in the learned potential (phono3py, relaxation times, with the terms between branches)
| T (K) | Mean over directions (W/(m K)) | Share from coherence between branches |
| --- | --- | --- |
| 100 | 1.60 | 8% |
| 200 | 1.14 | 25% |
| 300 | 1.02 | 37% |
| 600 | 0.875 | 58% |
| 900 | 0.830 | 69% |

At 300 K, in W/(m K)
| Mean | Error bar | Along a | Along b | Along c | Mean with 30 nm grains |
| --- | --- | --- | --- | --- | --- |
| 1.02 | ±0.15 | 1.38 | 1.39 | 0.294 | 0.928 |

Sources of the error bar of S165, added in quadrature
| Source | Arithmetic | Change (W/(m K)) |
| --- | --- | --- |
| Mesh, carried on to an endless one | (1.015 − 0.962)/(∛(216/84) − 1) | 0.143 |
| Range of the constants | 0.931 − 0.962 | −0.031 |

Diffusivity κ/C and effusivity √(κC) of S165, from the mean conductivity and the harmonic heat capacity
| T (K) | κ (W/(m K)) | C (MJ/(m³ K)) | Diffusivity (mm²/s) | Effusivity (W √s/(m² K)) |
| --- | --- | --- | --- | --- |
| 100 | 1.60 | 1.21 | 1.32 | 1390 |
| 300 | 1.02 | 2.41 | 0.422 | 1560 |
| 600 | 0.875 | 2.83 | 0.309 | 1570 |

The modes of S165 at 300 K, with medians weighted by the heat carried as particles
| Median frequency (THz) | Speed (km/s) | Lifetime (ps) | Mean free path (nm) |
| --- | --- | --- | --- |
| 2.3 | 1.63 | 1.7 | 1.9 |

Anharmonicity of S165
| T (K) | Width ÷ frequency, capped at 100%, mean by heat capacity | Heat capacity in overdamped modes | Anharmonic share of the rms force |
| --- | --- | --- | --- |
| 100 | 1.5% | 0.0% | 20% |
| 300 | 4.3% | 0.0% | 35% |
| 600 | 8.2% | 0.0% | 50% |

Limits and warnings
The bar is the mean's alone, and covers the mesh and the range of the third-order constants, but those constants weren't tested against DFT for S165. It doesn't cover the harmonic supercell's size, four-phonon scattering, the shift of frequencies with temperature or defects, which may matter more.
The formula for the coherence counts beating within one layer, chain or molecular unit as flow, even where no force joins that unit to the next. So it can overstate the conductivity across weak bonds, and with it the mean, which the bar doesn't cover.
With the force constants interpolated between the supercell's own wave vectors, S165 has imaginary modes down to 0.21i THz, which are left out of any sum that meets them. At q = (−1/19, −2/19, 2/19) in the conventional cell's reciprocal axes, interpolation gives 0.21i THz, and a supercell that holds that wave vector gives 0.28 THz. So that mode is an artefact of the interpolation.
The potential has no spins, so magnetic order, its heat capacity and its coupling to the lattice are left out.
In S165 50% of the rms force at 600 K isn't harmonic, so its values at that temperature and above are rough.
No separate long-range electric term is added to the phonons, so the splitting of longitudinal from transverse optical modes is missing at Γ and rough near it.
The values are for a perfect crystal, and assume that the phase survives at each temperature.

Wall time and hardware
The test of anharmonicity, the third-order constants and phono3py's three runs, in the learned potential, for S165 (27 atoms in the cell): 875 s on one H100 and 20 CPU cores, both shared with up to five other calculations.


